# The filling of voids for F1-1: V2Fe5Te2S8

Its self-consistent runs, the preliminary ones and those for corrections included. Energies and band edges depend on the cutoff and k-points, and different programs and functionals share no zero
| Program | Functional | Cutoff (eV) | Cell | Å³/atom | k-points | Energy (eV) | Pressure (GPa) | Largest force (eV/Å) |
| --- | --- | --- | --- | --- | --- | --- | --- | --- |
| VASP | r2scan+rvv10 (spin) | 600 | Fe5V2Te2S8 | 17.096 | 16 | −231.52730 | 0.003 | 0.0193 |
| VASP | r2scan+rvv10 (spin) | 500 | Fe5V2Te2S8Li2 | 21.304 | 9 | −240.16734 |  | 1.4207 |
| VASP | r2scan+rvv10 (spin) | 600 | Fe5V2Te2S8Li2 | 19.030 | 14 | −242.09863 | 0.000 | 0.0154 |
| VASP | r2scan+rvv10 (spin) | 600 | Fe5V2Te2S8Li2 | 19.084 | 9 | −242.09892 | 0.030 | 0.0128 |
| VASP | r2scan+rvv10 (spin) | 600 | Fe5V2Te2S8Li2 | 19.084 | 29 | −242.09921 | 0.046 | 0.0256 |
| VASP | r2scan+rvv10 (spin) | 500 | Fe5V2Te2S8Li1 | 16.937 | 13 | −235.94355 |  | 1.3817 |
| VASP | r2scan+rvv10 (spin) | 600 | Fe5V2Te2S8Li1 | 16.912 | 14 | −236.87766 | −0.063 | 0.0333 |
| VASP | r2scan+rvv10 (spin) | 500 | Fe5V2Te2S8Li1 | 16.912 | 13 | −236.49984 |  | 0.0468 |
| VASP | r2scan+rvv10 (spin) | 600 | Fe5V2Te2S8Li1 | 16.904 | 24 | −236.87131 | 0.005 | 0.0070 |
| VASP | r2scan+rvv10 | 500 | Fe5V2Te2S8Li1 | 16.904 | 31 | −231.73544 |  | 1.2878 |
| VASP | r2scan+rvv10 (spin) | 500 | Fe5V2Te2S8Li1 | 16.904 | 31 | −236.50982 |  | 0.0195 |
| VASP | r2scan+rvv10 (spin) | 500 | Fe5V2Te2S8Li1 | 16.904 | 31 | −236.85845 |  | 0.7283 |
| VASP | r2scan+rvv10 (spin) | 500 | Fe5V2Te2S8Li1 | 16.904 | 31 | −236.60105 |  | 1.0797 |
| VASP | r2scan+rvv10 (spin) | 500 | Fe5V2Te2S8Li1 | 16.904 | 31 | −236.76313 |  | 1.2446 |
| VASP | r2scan+rvv10 (spin) | 500 | Fe5V2Te2S8Li1 | 16.904 | 31 | −236.74268 |  | 0.5299 |
| VASP | r2scan+rvv10 (spin) | 500 | Fe5V2Te2S8Li1 | 16.904 | 31 | −236.67417 |  | 0.4956 |
| VASP | r2scan+rvv10 (spin) | 500 | Fe10V4Te4S16Li2 | 16.904 | 26 | −473.59559 |  | 0.6556 |
| VASP | r2scan+rvv10 (spin) | 500 | Fe5V2Te2S8Li1 | 16.904 | 31 | −236.51032 |  | 0.0187 |
| VASP | r2scan+rvv10 (spin) | 500 | Fe10V4Te4S16Li2 | 16.904 | 16 | −474.05346 |  | 0.6884 |
| VASP | r2scan+rvv10 (spin) | 500 | Fe5V2Te2S8Li1 | 16.904 | 32 | −236.51145 |  | 0.0179 |
| VASP | r2scan+rvv10 (spin) | 500 | Fe10V4Te4S16Li2 | 16.904 | 18 | −473.85096 |  | 0.6510 |
| VASP | r2scan+rvv10 (spin) | 500 | Fe10V4Te4S16Li2 | 16.904 | 26 | −473.76040 |  | 0.6885 |
| VASP | r2scan+rvv10 (spin) | 500 | Fe10V4Te4S16Li2 | 16.904 | 22 | −473.94246 |  | 0.7639 |
| VASP | r2scan+rvv10 (spin) | 500 | Fe5V2Te2S8Li1 | 16.904 | 39 | −236.51033 |  | 0.0185 |
| VASP | r2scan+rvv10 (spin) | 500 | Fe5V2Te2S8Li1 | 16.904 | 31 | −236.86031 |  | 0.6743 |
| VASP | r2scan+rvv10 (spin) | 500 | Fe5V2Te2S8Li1 | 16.904 | 31 | −236.90133 |  | 0.7561 |
| VASP | r2scan+rvv10 (spin) | 500 | Fe5V2Te2S8Li1 | 16.904 | 31 | −236.84796 |  | 0.6718 |
| VASP | r2scan+rvv10 (spin) | 500 | Fe10V4Te4S16Li2 | 16.904 | 22 | −473.20708 |  | 1.1083 |
| VASP | r2scan+rvv10 (spin) | 500 | Fe10V4Te4S16Li2 | 16.904 | 16 | −473.73424 |  | 0.4174 |
| VASP | r2scan+rvv10 (spin) | 500 | Fe5V2Te2S8Li1 | 16.904 | 31 | −236.78740 |  | 0.7955 |
| VASP | r2scan+rvv10 (spin) | 500 | Fe10V4Te4S16Li2 | 16.904 | 18 | −473.61853 |  | 0.7410 |
| VASP | r2scan+rvv10 (spin) | 500 | Fe5V2Te2S8Li1 | 16.904 | 31 | −236.69885 |  | 1.1174 |
| VASP | r2scan+rvv10 (spin) | 500 | Fe5V2Te2S8Li1 | 16.904 | 31 | −236.73370 |  | 1.2305 |
| VASP | r2scan+rvv10 (spin) | 500 | Fe10V4Te4S16Li2 | 16.904 | 18 | −473.93946 |  | 0.7778 |
| VASP | r2scan+rvv10 (spin) | 500 | Fe5V2Te2S8Li1 | 16.904 | 31 | −236.68691 |  | 0.8511 |
| VASP | r2scan+rvv10 (spin) | 500 | Fe5V2Te2S8Li1 | 16.904 | 31 | −236.73767 |  | 0.9417 |
| VASP | r2scan+rvv10 (spin) | 500 | Fe5V2Te2S8Li1 | 16.904 | 31 | −236.65201 |  | 0.8476 |
| VASP | r2scan+rvv10 (spin) | 500 | Fe5V2Te2S8Li1 | 19.290 | 24 | −235.36381 |  | 0.6821 |
| VASP | r2scan+rvv10 (spin) | 500 | Fe5V2Te2S8Li1 | 19.290 | 24 | −235.81811 |  | 0.7241 |
| VASP | r2scan+rvv10 (spin) | 500 | Fe5V2Te2S8Li1 | 19.290 | 24 | −235.79168 |  | 0.8120 |
| VASP | r2scan+rvv10 (spin) | 500 | Fe5V2Te2S8Li1 | 19.290 | 24 | −235.49259 |  | 0.6935 |
| VASP | r2scan+rvv10 (spin) | 600 | Fe5V2Te2S8Li1 | 16.904 | 59 | −236.86957 | 0.094 | 0.0089 |
| VASP | r2scan+rvv10 (spin) | 600 | Fe5V2Te2S8Li1 | 17.207 | 24 | −237.66000 | 0.023 | 0.0093 |
| VASP | r2scan+rvv10 (spin) | 600 | Fe10V4Te4S16Li2 | 17.045 | 14 | −475.66660 | −0.004 | 0.0082 |
| VASP | r2scan+rvv10 (spin) | 600 | Fe5V2Te2S8Li1 | 17.093 | 24 | −237.66400 | 0.024 | 0.0124 |
| VASP | r2scan+rvv10 (spin) | 600 | Fe5V2Te2S8Li1 | 16.729 | 24 | −237.43299 | 0.006 | 0.0115 |
| VASP | r2scan+rvv10 (spin) | 600 | Fe5V2Te2S8Li1 | 16.712 | 24 | −237.43255 | 0.020 | 0.0096 |
| VASP | r2scan+rvv10 (spin) | 600 | Fe5V2Te2S8Li1 | 17.337 | 24 | −236.73469 | 0.017 | 0.0091 |
| VASP | r2scan+rvv10 (spin) | 600 | Fe10V4Te4S16Li2 | 17.045 | 30 | −475.65858 | 0.130 | 0.0222 |
| VASP | r2scan+rvv10 (spin) | 600 | Fe10V4Te4S16Li2 | 16.904 | 50 | −474.32410 | 2.208 | 0.6507 |
| VASP | r2scan+rvv10 (spin) | 600 | Fe5V2Te2S8Li1 | 17.337 | 57 | −236.72464 | 0.188 | 0.0086 |
| VASP | r2scan+rvv10 (spin) | 500 | Fe5V2Te2S8Li1 | 17.045 | 25 | −235.74512 |  | 0.7228 |
| VASP | r2scan+rvv10 (spin) | 500 | Fe5V2Te2S8Li1 | 17.045 | 25 | −236.69340 |  | 1.0830 |
| VASP | r2scan+rvv10 (spin) | 500 | Fe5V2Te2S8Li1 | 17.045 | 25 | −236.99188 |  | 0.3394 |
| VASP | r2scan+rvv10 (spin) | 500 | Fe5V2Te2S8Li1 | 17.045 | 25 | −237.14020 |  | 0.7514 |
| VASP | r2scan+rvv10 (spin) | 500 | Fe5V2Te2S8Li1 | 17.045 | 25 | −236.15316 |  | 0.7601 |
| VASP | r2scan+rvv10 (spin) | 500 | Fe5V2Te2S8Li1 | 17.045 | 25 | −236.30702 |  | 0.9992 |
| VASP | r2scan+rvv10 (spin) | 500 | Fe10V4Te4S16Li2 | 17.045 | 16 | −474.93621 |  | 0.0219 |
| VASP | r2scan+rvv10 (spin) | 500 | Fe5V2Te2S8Li1 | 17.045 | 32 | −235.74377 |  | 0.7693 |
| VASP | r2scan+rvv10 (spin) | 500 | Fe10V4Te4S16Li2 | 17.045 | 26 | −473.94858 |  | 0.9717 |
| VASP | r2scan+rvv10 (spin) | 500 | Fe5V2Te2S8Li1 | 17.045 | 31 | −235.73477 |  | 0.7622 |
| VASP | r2scan+rvv10 (spin) | 500 | Fe5V2Te2S8Li1 | 17.045 | 25 | −237.17237 |  | 0.3014 |
| VASP | r2scan+rvv10 (spin) | 600 | Fe5V2Te2S8Li1 | 17.200 | 24 | −237.65699 | 0.031 | 0.0160 |
| VASP | r2scan+rvv10 (spin) | 600 | Fe5V2Te2S8Li1 | 17.200 | 57 | −237.66522 | 0.106 | 0.0257 |
| VASP | r2scan+rvv10 (spin) | 500 | Fe5V2Te2S8Li1 | 17.045 | 13 | −235.71811 |  | 0.7358 |
| VASP | r2scan+rvv10 (spin) | 600 | Fe5V2Te2S8Li1 | 16.880 | 24 | −237.43280 | −0.014 | 0.0143 |
| VASP | r2scan+rvv10 (spin) | 600 | Fe5V2Te2S8Li1 | 16.880 | 57 | −237.43617 | −0.081 | 0.0330 |
| VASP | r2scan+rvv10 (spin) | 500 | Fe2S2 | 16.540 | 15 | −47.19116 |  | 0.0726 |
| VASP | r2scan+rvv10 | 600 | Fe2S2 | 15.735 | 20 | −47.35589 | −0.056 | 0.0219 |
| VASP | r2scan+rvv10 (spin) | 500 | Fe2S2 | 15.735 | 50 | −47.21983 |  | 0.0350 |
| VASP | r2scan+rvv10 | 500 | Fe2S2 | 15.735 | 50 | −47.21983 |  | 0.0337 |
| VASP | r2scan+rvv10 (spin) | 500 | Fe2S2 | 15.735 | 50 | −47.40445 |  | 1.5891 |
| VASP | r2scan+rvv10 (spin) | 500 | Fe4S4 | 15.735 | 30 | −94.43985 |  | 0.0347 |
| VASP | r2scan+rvv10 (spin) | 500 | Fe4S4 | 15.735 | 40 | −95.10844 |  | 1.6238 |
| VASP | r2scan+rvv10 | 500 | Fe2S2 | 15.735 | 54 | −47.21665 |  | 0.0380 |
| VASP | r2scan+rvv10 (spin) | 500 | Fe4S4 | 15.735 | 30 | −94.81575 |  | 1.5783 |
| VASP | r2scan+rvv10 (spin) | 500 | Fe4S4 | 15.735 | 45 | −95.12417 |  | 1.6124 |
| VASP | r2scan+rvv10 (spin) | 500 | Fe8S8 | 15.735 | 27 | −190.23337 |  | 1.6284 |
| VASP | r2scan+rvv10 (spin) | 500 | Fe4S4 | 15.735 | 78 | −94.49008 |  | 1.6600 |
| VASP | r2scan+rvv10 | 500 | Fe2S2 | 15.735 | 63 | −47.21607 |  | 0.0411 |
| VASP | r2scan+rvv10 (spin) | 500 | Fe4S4 | 15.735 | 82 | −94.48104 |  | 1.6890 |
| VASP | r2scan+rvv10 | 500 | Fe2S2 | 15.735 | 65 | −47.21327 |  | 0.0480 |
| VASP | r2scan+rvv10 (spin) | 500 | Fe2S2 | 17.956 | 48 | −47.05715 |  | 1.8665 |
| VASP | r2scan+rvv10 (spin) | 500 | Fe2S2 | 17.956 | 48 | −47.71382 |  | 0.4787 |
| VASP | r2scan+rvv10 (spin) | 500 | Fe4S4 | 17.956 | 30 | −94.11042 |  | 1.8939 |
| VASP | r2scan+rvv10 (spin) | 500 | Fe2S2 | 17.956 | 50 | −47.05807 |  | 1.8288 |
| VASP | r2scan+rvv10 (spin) | 600 | Fe4S4 | 18.279 | 18 | −96.54855 | 0.004 | 0.0096 |
| VASP | r2scan+rvv10 (spin) | 600 | Fe4S4 | 18.279 | 11 | −96.54821 | 0.003 | 0.0034 |
| VASP | r2scan+rvv10 (spin) | 600 | Fe8S8 | 18.603 | 12 | −193.07725 | −0.002 | 0.0049 |
| VASP | r2scan+rvv10 (spin) | 600 | Fe8S8 | 18.410 | 8 | −193.07425 | −0.035 | 0.0027 |
| VASP | r2scan+rvv10 (spin) | 600 | Fe4S4 | 19.238 | 12 | −95.10505 | 0.019 | 0.0152 |
| VASP | r2scan+rvv10 (spin) | 600 | Fe2S2 | 19.301 | 18 | −47.54560 | −0.026 | 0.0068 |
| VASP | r2scan+rvv10 (spin) | 600 | Fe4S4 | 18.279 | 33 | −96.54934 | 0.181 | 0.0046 |
| VASP | r2scan+rvv10 (spin) | 600 | Fe8S8 | 18.410 | 21 | −193.08060 | 0.380 | 0.0046 |
| VASP | r2scan+rvv10 (spin) | 600 | Fe2S2 | 19.301 | 144 | −47.54356 | 0.067 | 0.0083 |
| VASP | r2scan+rvv10 (spin) | 500 | Fe2S2 | 16.540 | 50 | −47.19962 |  | 0.1126 |
| VASP | r2scan+rvv10 (spin) | 500 | Fe2S2 | 16.540 | 50 | −47.38967 |  | 1.6910 |
| VASP | r2scan+rvv10 (spin) | 500 | Fe4S4 | 16.540 | 30 | −94.40617 |  | 0.1336 |
| VASP | r2scan+rvv10 (spin) | 500 | Fe2S2 | 16.540 | 50 | −47.20304 |  | 0.1330 |
| VASP | r2scan+rvv10 (spin) | 500 | Fe2S2 | 18.292 | 48 | −47.27648 |  | 1.1820 |
| VASP | r2scan+rvv10 (spin) | 500 | Fe2S2 | 18.292 | 48 | −47.50644 |  | 0.3012 |
| VASP | r2scan+rvv10 (spin) | 500 | Fe4S4 | 18.292 | 30 | −94.54496 |  | 1.2073 |
| VASP | r2scan+rvv10 (spin) | 500 | Fe2S2 | 18.292 | 50 | −47.27543 |  | 1.1453 |
| VASP | r2scan+rvv10 (spin) | 500 | Fe4S4 | 18.292 | 40 | −96.24207 |  | 0.0171 |
| VASP | r2scan+rvv10 (spin) | 500 | Fe2S2 | 18.292 | 54 | −47.27430 |  | 1.1670 |
| VASP | r2scan+rvv10 (spin) | 500 | Fe4S4 | 18.292 | 48 | −96.22469 |  | 0.0304 |
| VASP | r2scan+rvv10 (spin) | 500 | Fe2Te4 | 21.140 | 16 | −131.23444 |  | 0.5169 |
| VASP | r2scan+rvv10 (spin) | 600 | Fe2Te4 | 20.952 | 18 | −132.02258 | −0.067 | 0.0096 |
| VASP | r2scan+rvv10 (spin) | 600 | Fe2Te4 | 23.264 | 18 | −131.69921 | −0.024 | 0.0227 |
| VASP | r2scan+rvv10 | 600 | Fe2Te4 | 20.952 | 48 | −132.01880 | −0.030 | 0.0059 |
| VASP | r2scan+rvv10 | 600 | Fe2Te4 | 20.952 | 39 | −132.01936 | −0.055 | 0.0066 |
| VASP | r2scan+rvv10 (spin) | 500 | V3S4 | 15.619 | 18 | −87.43169 |  | 0.1229 |
| VASP | r2scan+rvv10 (spin) | 600 | V3S4 | 15.398 | 28 | −87.49429 | 0.214 | 0.0212 |
| VASP | r2scan+rvv10 | 500 | V3S4 | 15.398 | 72 | −86.66699 |  | 0.4260 |
| VASP | r2scan+rvv10 (spin) | 500 | V3S4 | 15.398 | 72 | −87.43700 |  | 0.0322 |
| VASP | r2scan+rvv10 (spin) | 500 | V3S4 | 15.398 | 72 | −87.43701 |  | 0.0338 |
| VASP | r2scan+rvv10 (spin) | 500 | V3S4 | 15.398 | 72 | −87.57552 |  | 1.1070 |
| VASP | r2scan+rvv10 (spin) | 500 | V6S8 | 15.398 | 76 | −174.94963 |  | 1.0558 |
| VASP | r2scan+rvv10 (spin) | 500 | V3S4 | 15.398 | 86 | −87.43517 |  | 0.0458 |
| VASP | r2scan+rvv10 (spin) | 500 | V6S8 | 15.398 | 39 | −175.02250 |  | 0.9478 |
| VASP | r2scan+rvv10 (spin) | 500 | V3S4 | 15.398 | 69 | −87.43676 |  | 0.0250 |
| VASP | r2scan+rvv10 (spin) | 500 | V6S8 | 15.398 | 39 | −175.12804 |  | 0.9928 |
| VASP | r2scan+rvv10 (spin) | 500 | V6S8 | 15.398 | 39 | −175.00931 |  | 0.9322 |
| VASP | r2scan+rvv10 (spin) | 500 | V3S4 | 15.398 | 72 | −87.43658 |  | 0.0267 |
| VASP | r2scan+rvv10 (spin) | 500 | V6S8 | 15.398 | 39 | −175.19979 |  | 1.0973 |
| VASP | r2scan+rvv10 (spin) | 600 | V6S8 | 16.236 | 17 | −175.80263 | −0.069 | 0.0398 |
| VASP | r2scan+rvv10 (spin) | 600 | V3S4 | 16.229 | 28 | −87.86032 | 0.015 | 0.0074 |
| VASP | r2scan+rvv10 (spin) | 600 | V6S8 | 16.236 | 64 | −175.79962 | 0.059 | 0.0532 |
| VASP | r2scan+rvv10 (spin) | 600 | V3S4 | 16.229 | 128 | −87.85828 | 0.017 | 0.0144 |
| VASP | r2scan+rvv10 (spin) | 500 | V3S4 | 16.236 | 72 | −87.49651 |  | 0.4027 |
| VASP | r2scan+rvv10 (spin) | 500 | V3S4 | 16.236 | 72 | −87.65059 |  | 0.2638 |
| VASP | r2scan+rvv10 (spin) | 500 | V6S8 | 16.236 | 61 | −175.90091 |  | 0.1601 |
| VASP | r2scan+rvv10 (spin) | 500 | V3S4 | 16.236 | 72 | −87.49583 |  | 0.4192 |
| VASP | r2scan+rvv10 (spin) | 500 | V6S8 | 16.236 | 39 | −175.70222 |  | 0.0556 |
| VASP | r2scan+rvv10 (spin) | 500 | V3S4 | 16.236 | 72 | −87.49751 |  | 0.4132 |
| VASP | r2scan+rvv10 (spin) | 500 | V6S8 | 16.236 | 61 | −175.67522 |  | 0.2681 |
| VASP | r2scan+rvv10 (spin) | 500 | V6S8 | 16.236 | 39 | −175.46253 |  | 0.2250 |
| VASP | r2scan+rvv10 (spin) | 500 | V3S4 | 16.236 | 69 | −87.45611 |  | 0.1293 |
| VASP | r2scan+rvv10 (spin) | 600 | V6S8 | 16.410 | 26 | −176.06628 | −0.019 | 0.0154 |
| VASP | r2scan+rvv10 (spin) | 600 | V6S8 | 16.410 | 61 | −176.06334 | 0.084 | 0.0100 |
| VASP | r2scan+rvv10 (spin) | 600 | V6S8 | 16.410 | 112 | −176.06371 | 0.087 | 0.0105 |
| VASP | r2scan+rvv10 (spin) | 500 | Fe8Li4S12 | 21.356 | 6 | −248.05986 |  | 0.1653 |
| VASP | r2scan+rvv10 (spin) | 600 | Fe8Li4S12 | 20.673 | 6 | −248.78741 | −0.022 | 0.0155 |
| VASP | r2scan+rvv10 (spin) | 600 | Fe8Li4S12 | 20.584 | 8 | −248.79161 | 0.031 | 0.0117 |
| VASP | r2scan+rvv10 | 500 | Fe8Li4S12 | 20.584 | 15 | −236.21675 |  | 2.5109 |
| VASP | r2scan+rvv10 (spin) | 500 | Fe8Li4S12 | 20.584 | 15 | −248.24364 |  | 0.0264 |
| VASP | r2scan+rvv10 (spin) | 500 | Fe8Li4S12 | 20.584 | 15 | −250.91678 |  | 0.4683 |
| VASP | r2scan+rvv10 (spin) | 500 | Fe8Li4S12 | 20.584 | 15 | −250.43646 |  | 0.7427 |
| VASP | r2scan+rvv10 (spin) | 500 | Fe8Li4S12 | 20.584 | 15 | −248.54284 |  | 0.6271 |
| VASP | r2scan+rvv10 (spin) | 500 | Fe8Li4S12 | 20.584 | 15 | −250.42721 |  | 0.7473 |
| VASP | r2scan+rvv10 (spin) | 500 | Fe8Li4S12 | 20.584 | 15 | −250.87365 |  | 0.4758 |
| VASP | r2scan+rvv10 (spin) | 500 | Fe8Li4S12 | 20.584 | 15 | −248.53373 |  | 0.6357 |
| VASP | r2scan+rvv10 (spin) | 600 | Fe8Li4S12 | 19.507 | 6 | −251.94436 | 0.022 | 0.0112 |
| VASP | r2scan+rvv10 | 600 | Fe8Li4S12 | 16.937 | 8 | −243.80020 | 0.005 | 0.0184 |
| VASP | r2scan+rvv10 | 600 | Fe8Li4S12 | 17.122 | 9 | −243.78056 | −0.045 | 0.0322 |
| VASP | r2scan+rvv10 (spin) | 600 | Fe8Li4S12 | 19.507 | 15 | −251.94539 | 0.032 | 0.0116 |
| VASP | r2scan+rvv10 (spin) | 500 | Fe6S8 | 16.269 | 4 | −158.91670 |  | 0.9313 |
| VASP | r2scan+rvv10 (spin) | 600 | Fe6S8 | 15.592 | 8 | −159.92249 | −0.213 | 0.0031 |
| VASP | r2scan+rvv10 | 500 | Fe6S8 | 15.592 | 10 | −156.68921 |  | 0.6202 |
| VASP | r2scan+rvv10 (spin) | 500 | Fe6S8 | 15.592 | 10 | −159.51996 |  | 0.0082 |
| VASP | r2scan+rvv10 (spin) | 500 | Fe6S8 | 15.592 | 10 | −160.17467 |  | 1.4764 |
| VASP | r2scan+rvv10 (spin) | 500 | Fe6S8 | 15.592 | 18 | −159.67316 |  | 0.8451 |
| VASP | r2scan+rvv10 (spin) | 500 | Fe6S8 | 17.793 | 10 | −158.78542 |  | 0.7354 |
| VASP | r2scan+rvv10 (spin) | 500 | Fe6S8 | 17.793 | 18 | −160.02282 |  | 1.1803 |
| VASP | r2scan+rvv10 (spin) | 500 | Fe6S8 | 17.793 | 10 | −160.78484 |  | 1.4932 |
| VASP | r2scan+rvv10 (spin) | 600 | Fe6S8 | 17.087 | 8 | −161.89169 | −0.050 | 0.0349 |
| VASP | r2scan+rvv10 (spin) | 600 | Fe6S8 | 17.512 | 6 | −161.05106 | −0.081 | 0.0157 |
| VASP | r2scan+rvv10 (spin) | 600 | Fe6S8 | 17.087 | 16 | −161.87799 | −0.087 | 0.0466 |
| VASP | r2scan+rvv10 (spin) | 500 | Fe6S8 | 17.087 | 10 | −158.84342 |  | 0.7031 |
| VASP | r2scan+rvv10 (spin) | 500 | Fe6S8 | 17.087 | 18 | −160.27618 |  | 0.5996 |
| VASP | r2scan+rvv10 (spin) | 500 | Fe6S8 | 17.087 | 10 | −161.47447 |  | 0.0453 |
| VASP | r2scan+rvv10 (spin) | 500 | Fe4Te3S1 | 21.727 | 9 | −144.33248 |  | 3.0268 |
| VASP | r2scan+rvv10 (spin) | 600 | Fe4Te3S1 | 21.447 | 12 | −145.37527 | 0.071 | 0.0267 |
| VASP | r2scan+rvv10 | 500 | Fe4Te3S1 | 21.447 | 26 | −141.23107 |  | 3.0843 |
| VASP | r2scan+rvv10 (spin) | 500 | Fe4Te3S1 | 21.447 | 26 | −145.12639 |  | 0.1414 |
| VASP | r2scan+rvv10 (spin) | 500 | Fe4Te3S1 | 21.447 | 26 | −144.62531 |  | 1.1754 |
| VASP | r2scan+rvv10 (spin) | 500 | Fe4Te3S1 | 21.447 | 26 | −145.12359 |  | 0.1559 |
| VASP | r2scan+rvv10 (spin) | 500 | Fe4Te3S1 | 21.447 | 41 | −144.78869 |  | 0.5287 |
| VASP | r2scan+rvv10 (spin) | 500 | Fe8Te6S2 | 21.447 | 24 | −290.10123 |  | 1.0366 |
| VASP | r2scan+rvv10 (spin) | 500 | Fe8Te6S2 | 21.447 | 16 | −290.24018 |  | 0.1575 |
| VASP | r2scan+rvv10 | 600 | Fe4Te3S1 | 20.145 | 12 | −143.29939 | −0.055 | 0.0382 |
| VASP | r2scan+rvv10 | 600 | Fe4Te3S1 | 20.120 | 12 | −143.29967 | 0.106 | 0.0146 |
| VASP | r2scan+rvv10 (spin) | 600 | Fe8Te6S2 | 23.436 | 13 | −292.30548 | −0.016 | 0.0210 |
| VASP | r2scan+rvv10 (spin) | 600 | Fe8Te6S2 | 23.357 | 8 | −292.29802 | −0.043 | 0.0280 |
| VASP | r2scan+rvv10 (spin) | 600 | Fe8Te6S2 | 23.357 | 18 | −292.30576 | 0.055 | 0.0241 |
| VASP | r2scan+rvv10 (spin) | 600 | Fe4Te3S1 | 21.447 | 40 | −145.38682 | 0.238 | 0.1239 |
| VASP | r2scan+rvv10 (spin) | 500 | Fe4Te3S1 | 21.727 | 26 | −144.34802 |  | 2.9798 |
| VASP | r2scan+rvv10 (spin) | 500 | Fe4Te3S1 | 21.727 | 26 | −144.56776 |  | 2.0757 |
| VASP | r2scan+rvv10 (spin) | 500 | Fe4Te3S1 | 21.727 | 26 | −144.32845 |  | 3.0817 |
| VASP | r2scan+rvv10 (spin) | 500 | Fe4Te3S1 | 23.391 | 24 | −144.58320 |  | 1.0017 |
| VASP | r2scan+rvv10 (spin) | 500 | Fe4Te3S1 | 23.391 | 24 | −145.06772 |  | 0.1219 |
| VASP | r2scan+rvv10 (spin) | 500 | Fe4Te3S1 | 23.391 | 24 | −144.63135 |  | 1.0899 |
| VASP | r2scan+rvv10 (spin) | 500 | Fe8Te6S2 | 23.391 | 22 | −291.67141 |  | 0.0525 |
| VASP | r2scan+rvv10 (spin) | 500 | Fe8Te6S2 | 23.391 | 22 | −291.68416 |  | 0.0449 |
| VASP | r2scan+rvv10 (spin) | 600 | Fe8Te6S2 | 23.190 | 9 | −292.31626 | 0.070 | 0.0105 |
| VASP | r2scan+rvv10 (spin) | 600 | Fe8Te6S2 | 23.190 | 18 | −292.32523 | 0.248 | 0.0070 |
| VASP | r2scan+rvv10 (spin) | 500 | Li1V1S2 | 15.877 | 13 | −40.99662 |  | 0.0529 |
| VASP | r2scan+rvv10 (spin) | 600 | Li1V1S2 | 15.766 | 24 | −41.02160 | 0.005 | 0.0004 |
| VASP | r2scan+rvv10 | 500 | Li1V1S2 | 15.766 | 54 | −40.39544 |  | 0.2560 |
| VASP | r2scan+rvv10 (spin) | 500 | Li1V1S2 | 15.766 | 54 | −41.00503 |  | 0.0097 |
| VASP | r2scan+rvv10 (spin) | 500 | Li2V2S4 | 15.766 | 86 | −82.08664 |  | 0.1399 |
| VASP | r2scan+rvv10 (spin) | 500 | Li1V1S2 | 15.766 | 69 | −41.00494 |  | 0.0097 |
| VASP | r2scan+rvv10 (spin) | 500 | Li2V2S4 | 15.766 | 27 | −82.00879 |  | 0.0053 |
| VASP | r2scan+rvv10 (spin) | 500 | Li2V2S4 | 15.766 | 92 | −82.08658 |  | 0.1356 |
| VASP | r2scan+rvv10 (spin) | 500 | Li4V4S8 | 15.766 | 43 | −164.17544 |  | 0.1397 |
| VASP | r2scan+rvv10 (spin) | 600 | Li4V4S8 | 15.574 | 13 | −164.30140 | 0.024 | 0.0136 |
| VASP | r2scan+rvv10 (spin) | 600 | Li4V4S8 | 15.574 | 59 | −164.31814 | 0.008 | 0.0160 |
| VASP | r2scan+rvv10 (spin) | 600 | Fe10V4Te4S16Li2 | 17.045 | 30 | −475.65853 | 0.124 | 0.0220 |

Further known sources of error: the choice of spin order or orbital filling.
